# Powder patterns and thermal motion: SiMo3H22, polymorph S7

DFT here is VASP in r²SCAN+rVV10.

The nominal charges in SiMo3H22 are Si +4, Mo +6 and H -1.

Conventional cell of polymorph S7 in DFT, without thermal expansion
| Space group | a (Å) | b | c | α (°) | β | γ |
| --- | --- | --- | --- | --- | --- | --- |
| P1 | 2.930 | 5.054 | 37.643 | 92.0 | 91.2 | 90.0 |

Its highest X-ray peaks from 2θ = 3.1° to 70°, simulated for a wavelength of 1.5406 Å and lines 0.12° wide, each given by the reflection that adds the most at its top
| h k l | d (Å) | 2θ (°) | Peak's height (highest = 100) |
| --- | --- | --- | --- |
| 0 0 2 | 18.806 | 4.69 | 100 |
| 0 0 3 | 12.538 | 7.04 | 19 |
| 0 0 4 | 9.403 | 9.40 | 2 |
| 0 0 16 | 2.351 | 38.26 | 2 |
| 0 2 7 | 2.256 | 39.92 | 2 |
| 0 2 −9 | 2.195 | 41.09 | 2 |

Limits and warnings
Texture, absorption, anomalous scattering and diffuse scattering are left out.
The peaks' angles have no error bar, since the learned potential's relaxed structure is too far from DFT's for their lines to be compared.
No thermal factors or expansion could be calculated for S7, since too many of its interpolated phonons in the learned potential are imaginary.
Ordinary hydrogen gives neutrons a large incoherent background, and the deuteride's strengths would differ.
